# Powder patterns and thermal motion: Rb3SrCaCdCl9, polymorph S1112

DFT here is VASP in r²SCAN+rVV10.

The nominal charges in Rb3SrCaCdCl9 are Rb +1, Sr +2, Ca +2, Cd +2 and Cl -1.

Conventional cell of polymorph S1112 at 300 K, from DFT's static cell and the learned potential's expansion by zero-point and thermal motion together
| Space group | a (Å) | b | c | α (°) | β | γ |
| --- | --- | --- | --- | --- | --- | --- |
| P1 | 10.651 | 10.742 | 17.737 | 72.7 | 72.5 | 90.3 |

Its highest X-ray peaks from 2θ = 3.1° to 70°, simulated for a wavelength of 1.5406 Å and lines 0.12° wide, each given by the reflection that adds the most at its top, and how far the learned potential's own cell would shift that
| h k l | d (Å) | 2θ (°) | Peak's height (highest = 100) | Shift in 2θ (°) |
| --- | --- | --- | --- | --- |
| 1 0 1 | 10.118 | 8.73 | 18 | 0.03 |
| 2 0 4 | 3.781 | 23.51 | 100 | 0.07 |
| 0 4 2 | 2.685 | 33.34 | 42 | 0.14 |
| 0 0 6 | 2.677 | 33.45 | 40 | 0.09 |
| 4 0 2 | 2.663 | 33.63 | 32 | 0.10 |
| 2 2 −4 | 2.184 | 41.30 | 36 | 0.13 |

Mean square displacements in S1112 at 300 K, in the learned potential (Å²)
| Cl | Ca | Rb | Sr | Cd |
| --- | --- | --- | --- | --- |
| 0.0426 | 0.0167 | 0.0531 | 0.0182 | 0.0165 |

Limits and warnings
Texture, absorption, anomalous scattering and diffuse scattering are left out.
Neutrons are strongly absorbed by natural Cd, and that absorption is left out.
In S1112 78% of the rms force at 300 K isn't harmonic, so its values at that temperature and above are rough.
For Rb in S1112 60% of the rms force isn't harmonic at 100 K, so that element's motion is rough from there.
No separate long-range electric term is added to the phonons, so the splitting of longitudinal from transverse optical modes is missing at Γ and rough near it.
